# Molecular dynamics: survival, melting and thermal motion: Hf8GaMo4, polymorph F2

Hf8GaMo4 is treated as an alloy, with no charges.

Heating polymorph F2 (ordering F2-1, which with any orderings that it stands in for has 100% of the weight at 300 K) at 20 K/ps and zero pressure in the learned potential (208 atoms, classical nuclei, and no surface, so a crystal superheats); ± is the standard error over runs, or half the step between readings if larger
run   mean order stays under 0.25 (K)  all atoms flow (K)  run ended (K)
1     3024                             3064                3223, flowing
2     3024                             3064                3223, flowing
3     3103                             3143                3302, flowing
mean  3050 ± 27                        3090 ± 27

The melt less the crystal, both at 2150 K; ± is from five blocks of 8 ps in all, doubled for their correlation, and leaves out slower swings of the melt, which may not have settled in so short a run
enthalpy, the heat of melting (meV/atom)  228 ± 16
change of volume (Å³/atom)                0.81 ± 0.05

A slab of the crystal beside its melt, which began as a third of the box, 40 ps at each temperature after 4 ps of settling; the rise is between the run's first and last 6 ps, so it misses what melted sooner and can be small where the slab has gone; ± is from the enthalpy's scatter, allowing for its correlation; only growth shows that a run is below the melting point, since a slab can stand this long above it
T (K)  enthalpy's rise (% of the heat of melting)  slab's atoms still in place, steadiest element (%)  melt on the lattice (%)
1720   -18 ± 4                                     100                                                 23 to 46
1930   -15 ± 5                                     100                                                 17 to 47
2140   -8 ± 5                                      100                                                 16 to 27
2360   5 ± 6                                       82                                                  6 to 12
2570   23 ± 6                                      2                                                   6 to 1
2790   25 ± 6                                      2                                                   3 to 3

Fixed temperatures, 50 ps each; ± is from five blocks; the enthalpy is from the crystal at rest; order is 1 at rest, and falls to 0 in a liquid but also where whole layers slide or groups turn; moves are over the last 40 ps, after settling; relaxed is the last frame at 0 K against the start
T set (K)  found (K)  enthalpy (meV/atom)  V (Å³/atom)     mean order  elements' order  atoms beyond 2 Å, 6 Å (%)  relaxed (meV/atom)
300        297        77.2 ± 0.9           19.384 ± 0.003  0.98        0.98 to 0.99     0, 0                       0.0
825        826        218.2 ± 2.4          19.633 ± 0.010  0.94        0.93 to 0.97     0, 0                       0.0
1350       1366       366.3 ± 1.4          19.877 ± 0.015  0.89        0.88 to 0.95     0, 0                       0.0
1850       1807       494.6 ± 1.9          20.130 ± 0.008  0.84        0.82 to 0.91     0, 0                       0.0
2375       2391       677.5 ± 5.4          20.507 ± 0.022  0.78        0.75 to 0.88     0, 0                       0.0

Straight lines through the runs set at 300, 825, 1350, 1850 and 2375 K, against the temperatures found
volume expansion (10⁻⁶/K)  27 ± 1
heat capacity (k/atom)     3.32 ± 0.07

Motion with no defects put in: the thermal factor B at 300 K, which is 8π² times an atom's variance along one direction, among those that kept to one site; and the moves from start to end of 40 ps at 2375 K; D is an upper limit where under two atoms went 6 Å
element  B (Å²)       atoms in B  atoms beyond 2 Å  beyond 6 Å  D (cm²/s)
Ga       0.60 ± 0.02  16          0 of 16           0           not resolved
Mo       0.34 ± 0.01  64          0 of 64           0           not resolved
Hf       0.35 ± 0.01  128         0 of 128          0           not resolved

Wall time and hardware
Molecular dynamics (heating, beside the melt, fixed temperatures) in the learned potential, 208 to 624 atoms, 346259 configurations: 918 s on one NVIDIA H100
